# The filling of voids for S13: RbCu2BO3

Its self-consistent runs, the preliminary ones and those for corrections included. Energies and band edges depend on the cutoff and k-points, and different programs and functionals share no zero
| Program | Functional | Cutoff (eV) | Cell | Å³/atom | k-points | Energy (eV) | Pressure (GPa) | Largest force (eV/Å) |
| --- | --- | --- | --- | --- | --- | --- | --- | --- |
| VASP | r2scan+rvv10 (spin) | 500 | Rb4Cu8B4O12 | 16.562 | 6 | −288.80249 |  | 0.0421 |
| VASP | r2scan+rvv10 | 600 | Rb4Cu8B4O12 | 16.485 | 5 | −288.80398 | 0.036 | 0.0060 |
| VASP | r2scan+rvv10 (spin) | 500 | Rb4Cu8B4O12Li4 | 16.115 | 6 | −307.06881 |  | 3.7304 |
| VASP | r2scan+rvv10 | 600 | Rb4Cu8B4O12Li4 | 14.655 | 6 | −309.70348 | 0.045 | 0.0439 |
| VASP | r2scan+rvv10 | 600 | Rb4Cu8B4O12Li4 | 14.671 | 6 | −309.69497 | −0.081 | 0.0189 |
| VASP | r2scan+rvv10 | 600 | Rb4Cu8B4O12Li4 | 14.671 | 26 | −309.70208 | −0.018 | 0.0183 |
| VASP | r2scan+rvv10 (spin) | 500 | Rb4Cu8B4O12Li4 | 16.496 | 6 | −306.36429 |  | 3.7277 |
| VASP | r2scan+rvv10 | 600 | Rb4Cu8B4O12Li4 | 14.693 | 4 | −309.76835 | −0.056 | 0.0181 |
| VASP | r2scan+rvv10 | 600 | Rb4Cu8B4O12Li4 | 14.699 | 6 | −309.75922 | −0.086 | 0.0114 |
| VASP | r2scan+rvv10 | 600 | Rb4Cu8B4O12Li4 | 14.699 | 26 | −309.76064 | −0.069 | 0.0121 |
| VASP | r2scan+rvv10 (spin) | 500 | Rb4Cu8B4O12Li4 | 14.699 | 6 | −309.76669 |  | 0.0147 |
| VASP | r2scan+rvv10 | 600 | Rb4Cu8B4O12Li4 | 14.682 | 10 | −309.76138 | −0.006 | 0.0086 |
| VASP | r2scan+rvv10 | 600 | Rb4Cu8B4O12Li4 | 14.682 | 26 | −309.76060 | 0.020 | 0.0093 |
| VASP | r2scan+rvv10 | 600 | Rb4Cu8B4O12Li4 | 14.682 | 18 | −309.76083 | −0.026 | 0.0085 |
| VASP | r2scan+rvv10 (spin) | 500 | Cu2O2 | 10.677 | 42 | −35.73753 |  | 0.0055 |
| VASP | r2scan+rvv10 (spin) | 600 | Cu2O2 | 10.638 | 57 | −35.72753 | −0.045 | 0.0028 |
| VASP | r2scan+rvv10 | 500 | Cu2O2 | 10.638 | 86 | −35.61277 |  | 0.0047 |
| VASP | r2scan+rvv10 (spin) | 500 | Cu2O2 | 10.638 | 86 | −35.73979 |  | 0.0046 |
| VASP | r2scan+rvv10 (spin) | 500 | Cu2O2 | 10.638 | 86 | −35.78829 |  | 0.0045 |
| VASP | r2scan+rvv10 (spin) | 500 | Cu4O4 | 10.638 | 48 | −71.57900 |  | 0.0021 |
| VASP | r2scan+rvv10 (spin) | 500 | Cu4O4 | 10.638 | 48 | −71.57279 |  | 0.0023 |
| VASP | r2scan+rvv10 (spin) | 500 | Cu4O4 | 10.638 | 50 | −71.60524 |  | 0.1669 |
| VASP | r2scan+rvv10 (spin) | 500 | Cu2O2 | 10.638 | 95 | −35.73916 |  | 0.0037 |
| VASP | r2scan+rvv10 (spin) | 500 | Cu8O8 | 10.638 | 24 | −143.19533 |  | 0.0030 |
| VASP | r2scan+rvv10 (spin) | 500 | Cu4O4 | 10.638 | 44 | −71.63940 |  | 0.0031 |
| VASP | r2scan+rvv10 (spin) | 500 | Cu2O2 | 10.638 | 88 | −35.73870 |  | 0.0046 |
| VASP | r2scan+rvv10 (spin) | 600 | Cu4O4 | 10.655 | 21 | −71.61344 | 0.155 | 0.0060 |
| VASP | r2scan+rvv10 | 600 | Cu2O2 | 10.624 | 57 | −35.60778 | −0.083 | 0.0118 |
| VASP | r2scan+rvv10 (spin) | 600 | Cu4O4 | 10.655 | 58 | −71.61342 | −0.013 | 0.0072 |
| VASP | r2scan+rvv10 | 600 | Cu2O2 | 10.624 | 694 | −35.60685 | −0.086 | 0.0123 |
| VASP | r2scan+rvv10 (spin) | 500 | Rb6B6O12 | 16.156 | 6 | −267.52810 |  | 0.0870 |
| VASP | r2scan+rvv10 | 600 | Rb6B6O12 | 15.661 | 4 | −267.56928 | 0.025 | 0.0050 |
| VASP | r2scan+rvv10 | 600 | Rb6B6O12 | 15.661 | 13 | −267.57117 | 0.015 | 0.0049 |
| VASP | r2scan+rvv10 (spin) | 500 | Rb4Li8B4O12 | 12.072 | 8 | −260.20959 |  | 0.0810 |
| VASP | r2scan+rvv10 | 600 | Rb4Li8B4O12 | 11.953 | 5 | −260.27055 | −0.038 | 0.0191 |
| VASP | r2scan+rvv10 | 600 | Rb4Li8B4O12 | 11.953 | 20 | −260.26822 | −0.104 | 0.0185 |
| VASP | r2scan+rvv10 | 600 | Rb4Cu8B4O12Li4 | 14.682 | 18 | −309.76103 | 0.001 | 0.0120 |
